# A search for the first reaction for F2-1: Cs15Na3Nb2V2AsPO24

Its self-consistent runs, the preliminary ones and those for corrections included. Energies and band edges depend on the cutoff and k-points, and different programs and functionals share no zero
| Program | Functional | Cutoff (eV) | Cell | Å³/atom | k-points | Energy (eV) | Pressure (GPa) | Largest force (eV/Å) |
| --- | --- | --- | --- | --- | --- | --- | --- | --- |
| VASP | r2scan+rvv10 (spin) | 500 | Cs12As4O16 | 23.430 | 5 | −525.66112 |  | 0.0414 |
| VASP | r2scan+rvv10 | 600 | Cs12As4O16 | 22.895 | 3 | −525.65860 | 0.043 | 0.0133 |
| VASP | r2scan+rvv10 | 600 | Cs12As4O16 | 22.895 | 12 | −525.66945 | 0.017 | 0.0095 |
| VASP | r2scan+rvv10 (spin) | 500 | Cs12Nb4O16 | 24.878 | 5 | −588.49510 |  | 0.0682 |
| VASP | r2scan+rvv10 | 600 | Cs12Nb4O16 | 24.163 | 4 | −588.59347 | 0.009 | 0.0232 |
| VASP | r2scan+rvv10 | 600 | Cs12Nb4O16 | 24.163 | 12 | −588.59576 | 0.011 | 0.0218 |
| VASP | r2scan+rvv10 (spin) | 500 | Cs4Na2P2O8 | 18.113 | 10 | −214.51287 |  | 0.0725 |
| VASP | r2scan+rvv10 | 600 | Cs4Na2P2O8 | 17.588 | 6 | −214.56288 | −0.027 | 0.0386 |
| VASP | r2scan+rvv10 | 600 | Cs4Na2P2O8 | 17.588 | 25 | −214.56293 | −0.001 | 0.0360 |
| VASP | r2scan+rvv10 (spin) | 500 | Cs4Na2V2O8 | 19.422 | 8 | −228.26300 |  | 0.3905 |
| VASP | r2scan+rvv10 | 600 | Cs4Na2V2O8 | 18.860 | 6 | −228.35001 | −0.008 | 0.0118 |
| VASP | r2scan+rvv10 | 600 | Cs4Na2V2O8 | 18.860 | 25 | −228.34978 | 0.032 | 0.0112 |
| VASP | r2scan+rvv10 (spin) | 500 | Ca10F5 | 28.522 | 6 | −161.09037 |  | 0.1512 |
| VASP | r2scan+rvv10 (spin) | 600 | Ca10F5 | 28.141 | 13 | −161.16104 | 0.008 | 0.0225 |
| VASP | r2scan+rvv10 | 500 | Ca10F5 | 28.141 | 21 | −160.84772 |  | 0.0873 |
| VASP | r2scan+rvv10 (spin) | 500 | Ca10F5 | 28.141 | 21 | −161.13145 |  | 0.0384 |
| VASP | r2scan+rvv10 (spin) | 600 | Ca10F5 | 28.141 | 36 | −161.15325 | −0.012 | 0.0394 |
| VASP | r2scan+rvv10 (spin) | 500 | Ca2F6 | 11.819 | 18 | −65.28829 |  | 0.0969 |
| VASP | r2scan+rvv10 (spin) | 600 | Ca2F6 | 11.754 | 32 | −65.27925 | −0.020 | 0.0066 |
| VASP | r2scan+rvv10 | 500 | Ca2F6 | 11.754 | 48 | −65.31796 |  | 0.0133 |
| VASP | r2scan+rvv10 (spin) | 500 | Ca2F6 | 11.754 | 48 | −65.28390 |  | 0.0110 |
| VASP | r2scan+rvv10 (spin) | 500 | Ca2F6 | 11.754 | 48 | −65.28541 |  | 0.0081 |
| VASP | r2scan+rvv10 (spin) | 500 | Ca2F6 | 11.754 | 48 | −65.31796 |  | 0.0141 |
| VASP | r2scan+rvv10 (spin) | 500 | Ca4F12 | 11.754 | 42 | −130.63603 |  | 0.0121 |
| VASP | r2scan+rvv10 (spin) | 500 | Ca2F6 | 11.754 | 53 | −65.28646 |  | 0.0108 |
| VASP | r2scan+rvv10 (spin) | 500 | Ca4F12 | 11.754 | 28 | −130.64431 |  | 0.0169 |
| VASP | r2scan+rvv10 | 600 | Ca2F6 | 11.754 | 138 | −65.28955 | −0.586 | 0.0094 |
| VASP | r2scan+rvv10 (spin) | 500 | Ca1F2 | 13.533 | 10 | −30.16720 |  | 0.0000 |
| VASP | r2scan+rvv10 | 600 | Ca1F2 | 13.219 | 8 | −30.17697 | 0.034 | 0.0000 |
| VASP | r2scan+rvv10 | 600 | Ca1F2 | 13.219 | 29 | −30.17707 | 0.015 | 0.0000 |
| VASP | r2scan+rvv10 (spin) | 500 | Ca4F8 | 12.305 | 12 | −120.42224 |  | 0.0464 |
| VASP | r2scan+rvv10 | 600 | Ca4F8 | 12.062 | 10 | −120.42164 | −0.067 | 0.0078 |
| VASP | r2scan+rvv10 | 600 | Ca4F8 | 12.062 | 36 | −120.42181 | −0.010 | 0.0057 |
| VASP | r2scan+rvv10 (spin) | 500 | Ca2F4 | 15.940 | 12 | −59.77253 |  | 0.0643 |
| VASP | r2scan+rvv10 | 600 | Ca2F4 | 15.615 | 9 | −59.76114 | 0.026 | 0.0021 |
| VASP | r2scan+rvv10 | 600 | Ca2F4 | 15.615 | 33 | −59.76117 | 0.016 | 0.0021 |
| VASP | r2scan+rvv10 (spin) | 500 | Cs4Ca3F10 | 19.697 | 6 | −230.88831 |  | 0.0563 |
| VASP | r2scan+rvv10 | 600 | Cs4Ca3F10 | 19.265 | 6 | −230.89349 | 0.032 | 0.0047 |
| VASP | r2scan+rvv10 | 600 | Cs4Ca3F10 | 19.265 | 15 | −230.89338 | 0.036 | 0.0062 |
| VASP | r2scan+rvv10 (spin) | 500 | Ca16Nb8O36 | 12.811 | 5 | −800.08462 |  | 0.1211 |
| VASP | r2scan+rvv10 | 600 | Ca16Nb8O36 | 12.649 | 4 | −800.29363 | −0.014 | 0.0158 |
| VASP | r2scan+rvv10 | 600 | Ca16Nb8O36 | 12.649 | 12 | −800.29905 | −0.026 | 0.0163 |
| VASP | r2scan+rvv10 (spin) | 500 | Cs8Nb8O24 | 18.853 | 5 | −666.88690 |  | 0.0535 |
| VASP | r2scan+rvv10 | 600 | Cs8Nb8O24 | 18.565 | 4 | −666.98255 | 0.006 | 0.0180 |
| VASP | r2scan+rvv10 | 600 | Cs8Nb8O24 | 18.565 | 15 | −666.98409 | 0.011 | 0.0182 |
| VASP | r2scan+rvv10 (spin) | 500 | Ca2Cs3F7 | 20.224 | 6 | −165.56202 |  | 0.0558 |
| VASP | r2scan+rvv10 | 600 | Ca2Cs3F7 | 19.751 | 6 | −165.56472 | 0.022 | 0.0039 |
| VASP | r2scan+rvv10 | 600 | Ca2Cs3F7 | 19.751 | 18 | −165.56411 | 0.009 | 0.0012 |
| VASP | r2scan+rvv10 (spin) | 500 | Cs12P4O16 | 22.087 | 5 | −519.88487 |  | 0.0466 |
| VASP | r2scan+rvv10 | 600 | Cs12P4O16 | 21.500 | 5 | −519.95219 | −0.046 | 0.0123 |
| VASP | r2scan+rvv10 | 600 | Cs12P4O16 | 21.500 | 12 | −519.95267 | 0.006 | 0.0138 |
| VASP | r2scan+rvv10 (spin) | 500 | Cs4Na2As2O8 | 19.263 | 8 | −217.26965 |  | 0.0680 |
| VASP | r2scan+rvv10 | 600 | Cs4Na2As2O8 | 18.787 | 6 | −217.29825 | −0.070 | 0.0391 |
| VASP | r2scan+rvv10 | 600 | Cs4Na2As2O8 | 18.787 | 25 | −217.29924 | −0.054 | 0.0381 |
| VASP | r2scan+rvv10 (spin) | 500 | Ca3Nb4O12F2 | 13.495 | 4 | −282.67227 |  | 0.0528 |
| VASP | r2scan+rvv10 | 600 | Ca3Nb4O12F2 | 13.391 | 4 | −282.70932 | −0.032 | 0.0097 |
| VASP | r2scan+rvv10 | 600 | Ca3Nb4O12F2 | 13.391 | 13 | −282.70993 | −0.043 | 0.0088 |
| VASP | r2scan+rvv10 (spin) | 500 | Cs1Ca1F3 | 18.404 | 8 | −65.32990 |  | 0.0000 |
| VASP | r2scan+rvv10 | 600 | Cs1Ca1F3 | 18.103 | 6 | −65.32843 | 0.000 | 0.0000 |
| VASP | r2scan+rvv10 | 600 | Cs1Ca1F3 | 18.103 | 19 | −65.32833 | −0.058 | 0.0000 |
| VASP | r2scan+rvv10 (spin) | 500 | Cs2Ca1F4 | 21.447 | 8 | −100.23470 |  | 0.0626 |
| VASP | r2scan+rvv10 | 600 | Cs2Ca1F4 | 20.928 | 8 | −100.23412 | 0.018 | 0.0033 |
| VASP | r2scan+rvv10 | 600 | Cs2Ca1F4 | 20.928 | 20 | −100.23395 | 0.012 | 0.0027 |
